# Inelastic neutron scattering: Os5Pd3, polymorph S7

Os5Pd3 is treated as an alloy, with no charges.

Inelastic neutron scattering of polymorph S7: peaks of a powder's coherent one-phonon spectrum at 20 K, from the learned potential's phonons, averaged over Q from 2 to 10 1/Å
A peak is a bin, 0.38 meV wide, that stands over three combined standard errors above the dip between it and any higher one. The search starts after the first bin that lies wholly above 0.1 THz, and at most the ten highest are listed.
| Energy (meV) | THz | S (fm² per meV and atom) | Standard error of S over ten batches of directions |
| --- | --- | --- | --- |
| 16.4 | 3.96 | 0.1866 | ±0.0055 |
| 17.5 | 4.23 | 0.1986 | ±0.0078 |
| 19.8 | 4.78 | 0.1561 | ±0.0050 |
| 26.2 | 6.32 | 0.1358 | ±0.0029 |

Limits and warnings
The bars cover the sampling alone. Incoherent scattering, absorption, scattering by several phonons and the modes' widths are left out, as is which Q and E an instrument can reach.

Wall time and hardware
The phonons, the pair distributions and the neutron spectra together, in the learned potential, for S7 (16 atoms in the cell): 42 s on one H100 and 20 CPU cores, both shared with up to five other calculations.
